# Carrier masses: Mg5Sn4O2F14, polymorph S58

The nominal charges in Mg5Sn4O2F14 are Mg +2, Sn +2, O -2 and F -1.

Band edges (VASP, r²SCAN without spin–orbit coupling; interpolated by BoltzTraP2)
| State | Share that it stands for at 300 K | k-points | Valence top (eV) | Conduction bottom (eV) | Gap (eV) | Fit's miss at held-out points (meV) |
| --- | --- | --- | --- | --- | --- | --- |
| S58 | 1.00 | 158 | 2.063 | 5.168 | 3.105 | 0.2 |

Effective masses at 300 K and a net doping of 10¹⁷ per cm³, in mₑ (BoltzTraP2; the conductivity mass is the harmonic mean of three perpendicular axes; k and [u v w], a lattice direction within 8°, refer to the cell that was run, which may be oblique and unlike the conventional one, and directions in round brackets are Cartesian in its frame; ± is the largest change with a tenth of the k-points left out)
| State | Carriers | Edge's character in the run that relaxed the cell | Edge at k | Valleys there, with spin | Band's width (eV) | Conductivity mass | Lightest | Heaviest | Density-of-states mass |
| --- | --- | --- | --- | --- | --- | --- | --- | --- | --- |
| S58 | holes | Sn s 38%, O p 26%, F p 17%, Sn p 16% | (0, 0, 0) | 2 | 0.75 | 2.39 ± 0.01 | 1.3 along (−0.17, 0.99, 0.00) | over 30 along [0 0 1] | 3.0 |
| S58 | electrons | Sn p 61%, F p 16% | (0, 0, 0.5) | 2 | 0.73 | 1.84 ± 0.01 | 0.99 along [1 1 0] | over 30 along [0 0 1] | 2.2 |

The undoped crystal, with the gap for atoms at rest widened by 1.87 eV, as the dielectric-dependent hybrid of r²SCAN widens it
| State | T (K) | Gap (eV) | N_c (per cm³) | N_v (per cm³) | Carriers of each kind (per cm³) |
| --- | --- | --- | --- | --- | --- |
| S58 | 300 | 4.97 | 8.4×10¹⁹ | 1.3×10²⁰ | 1.7×10⁻²² |
| S58 | 600 | 4.97 | 2.3×10²⁰ | 3.4×10²⁰ | 0.36 |
| S58 | 900 | 4.97 | 4.4×10²⁰ | 6.0×10²⁰ | 6.1×10⁶ |

The doped crystal at 300 K with one time between collisions (none for a conductivity mass over 3, and no Hall factor across an axis with such a mass)
| State | Carriers | Hall factor at 10¹⁷, for a field along the lightest, middle and heaviest axes |
| --- | --- | --- |
| S58 | holes | none, none, 1.01 |
| S58 | electrons | none, none, 1.00 |

No mobility from the Boltzmann equation
For holes and electrons: It would need the static permittivity and the elastic constants of this cell from DFT.

Wall time and hardware
VASP, r²SCAN, the density and the bands at 158 k-points, with their fit; 25 atoms; 1208 s on 16 CPUs (AMD EPYC)
BoltzTraP2, four fits of the bands with their transport sums; 25 atoms; 16 s on 4 CPUs (Intel Xeon @ 2.80GHz)
BoltzTraP2, one fit with the sums for the Hall factor; 25 atoms; 6 s on 16 CPUs (AMD EPYC)
